# Thermal expansion and heat capacity: MoXeO3, polymorph S63

The nominal charges in MoXeO3 are Mo +4, Xe +2 and O -2.

The phonons here are calculated in the learned interatomic potential that was used for the structure search.

## Polymorph S63

The structure (P1, 40 atoms) was taken from DFT and relaxed again in the learned potential, since phonons need a structure at rest in the forces that are used. Its volume went from 24.272 to 24.255 Å³ per atom, a change of −0.1%, and the furthest that an atom moved within the cell was 0.745 Å. The conventional cell is then a = 5.388, b = 10.791 and c = 17.224 Å, with α = 102.8°, β = 94.3° and γ = 93.8°.

The force constants come from moving each of the 40 atoms of the primitive cell by ±0.02 Å along three axes, in a supercell of 1680 atoms. On a mesh of 14×6×4 wave vectors, which avoids Γ, the frequencies reach 30.92 THz and average 10.06 THz. As interpolated, the lowest is imaginary, at 0.06i THz, and the 0.01% of the modes that are imaginary or under 0.1 THz are left out of every sum.

The softest interpolated modes were calculated again in supercells that hold their wave vectors, which are given in the conventional cell's reciprocal axes.

| q | Atoms in the supercell | Lowest mode as interpolated (THz) | Calculated directly (THz) |
| --- | --- | --- | --- |
| (0, −1/8, −1/8) | 320 | 0.08i | 0.11 |

The harmonic modes give the following.

| T (K) | Heat capacity at a fixed cell (J/(K mol of atoms)) | Vibrational entropy (J/(K mol of atoms)) |
| --- | --- | --- |
| 50 | 7.20 | 7.75 |
| 100 | 11.35 | 14.09 |
| 150 | 14.37 | 19.30 |
| 200 | 16.52 | 23.74 |
| 250 | 18.11 | 27.61 |
| 300 | 19.34 | 31.02 |
| 350 | 20.31 | 34.08 |
| 400 | 21.07 | 36.84 |
| 450 | 21.67 | 39.36 |
| 500 | 22.16 | 41.67 |
| 600 | 22.87 | 45.78 |
| 700 | 23.35 | 49.34 |
| 800 | 23.68 | 52.48 |
| 900 | 23.93 | 55.28 |
| 1000 | 24.11 | 57.82 |

As a test, six supercells were drawn from the harmonic phonons' own distribution of displacements, with zero-point motion. This is the rms force that the harmonic constants miss in them, as a share of the whole, at the first of 100, 300 and 600 K where it passes 40%. The test's supercell is smaller than the phonons', and has harmonic constants of its own. A large share need not shift an element's mean frequency much.

| T (K) | All atoms of S63 | O | Mo | Xe |
| --- | --- | --- | --- | --- |
| 100 | 19% | 18% | 19% | 42% |
| 600 | 47% | 46% | 45% | 86% |

Polymorph S63's thermal expansion couldn't be calculated. To first order, warming to 300 K would strain it by 2.9% in the mean and 8.8% along one direction, and that theory is used only up to 1.7% and 3%. On the 14×6×4 mesh that gives the expansion, which can miss softer modes between its points, its lowest interpolated branch reaches 0.06i THz, and so soft a branch can make the strains from warming far too large. For these phonons DFT's structure of S63 was relaxed afresh in the learned potential, which changed it by −0.1% in volume and up to 0.75 Å in an atom's place. The phonons are those of the result, which can differ from the search's structure too. With the force constants interpolated between the supercell's own wave vectors, S63 has imaginary modes down to 0.08i THz, which are left out of any sum that meets them. At q = (0, −1/8, −1/8) in the conventional cell's reciprocal axes, interpolation gives 0.08i THz, and a supercell that holds that wave vector gives 0.11 THz. So that mode is an artefact of the interpolation. In S63 47% of the rms force at 600 K isn't harmonic, so its values at that temperature and above are rough. For Xe in S63 42% of the rms force isn't harmonic at 100 K, so that element's motion is rough from there. No separate long-range electric term is added to the phonons, so the splitting of longitudinal from transverse optical modes is missing at Γ and rough near it. Values above room temperature assume that the phase survives.
